# A shear to the peak of the stress for F2-1: K3AgSe2O6

Its self-consistent runs. A gap that is reported also takes in k-points off these meshes
| Program | Functional | Cutoff (eV) | Cell | Å³/atom | k-points | Energy (eV) | Band edges on its mesh (eV) | Pressure (GPa) | Largest force (eV/Å) |
| --- | --- | --- | --- | --- | --- | --- | --- | --- | --- |
| Our DFT code | r2scan+rvv10 | 500 | K9Ag3Se6O18 | 17.364 | 16 | −79773.88219 | 5.4043 8.6366 | 0.035 | 0.0020 |
| Our DFT code | r2scan+rvv10 | 500 | K9Ag3Se6O18 | 17.538 | 16 | −79773.87228 | 5.2857 8.5205 | −0.346 | 0.0010 |
| Our DFT code | r2scan+rvv10 | 500 | K9Ag3Se6O18 | 17.538 | 16 | −79773.87015 | 5.3052 8.5156 | −0.359 | 0.0012 |
| Our DFT code | r2scan+rvv10 | 500 | K9Ag3Se6O18 | 17.538 | 16 | −79773.87596 | 5.2815 8.5276 | −0.244 | 0.0020 |
| Our DFT code | r2scan+rvv10 | 500 | K9Ag3Se6O18 | 17.364 | 16 | −79773.87694 | 5.4042 8.6186 | 0.046 | 0.0016 |
| Our DFT code | r2scan+rvv10 | 500 | K9Ag3Se6O18 | 17.364 | 16 | −79773.87794 | 5.4032 8.6573 | 0.035 | 0.0019 |
| Our DFT code | r2scan+rvv10 | 500 | K9Ag3Se6O18 | 17.382 | 16 | −79773.88251 | 5.3913 8.6247 | −0.001 | 0.0020 |
| Our DFT code | r2scan+rvv10 | 500 | K9Ag3Se6O18 | 17.436 | 16 | −79773.83652 | 5.3671 8.6287 | 0.064 | 0.0005 |
| Our DFT code | r2scan+rvv10 | 500 | K9Ag3Se6O18 | 17.478 | 16 | −79773.83752 | 5.3360 8.6096 | −0.003 | 0.0020 |
| Our DFT code | r2scan+rvv10 | 500 | K9Ag3Se6O18 | 17.478 | 16 | −79773.83752 | 5.3354 8.6110 | −0.000 | 0.0013 |
| Our DFT code | r2scan+rvv10 | 500 | K9Ag3Se6O18 | 17.606 | 16 | −79773.70466 | 5.2573 8.5761 | 0.036 | 0.0016 |
| Our DFT code | r2scan+rvv10 | 500 | K9Ag3Se6O18 | 17.636 | 16 | −79773.70545 | 5.2305 8.5637 | 0.000 | 0.0010 |
| Our DFT code | r2scan+rvv10 | 500 | K9Ag3Se6O18 | 17.643 | 16 | −79773.70535 | 5.2245 8.5591 | −0.004 | 0.0021 |
| Our DFT code | r2scan+rvv10 | 500 | K9Ag3Se6O18 | 17.806 | 16 | −79773.50377 | 5.1040 8.5012 | 0.008 | 0.0014 |
| Our DFT code | r2scan+rvv10 | 500 | K9Ag3Se6O18 | 17.807 | 16 | −79773.50341 | 5.1049 8.5056 | −0.001 | 0.0021 |
| Our DFT code | r2scan+rvv10 | 500 | K9Ag3Se6O18 | 17.970 | 16 | −79773.22996 | 4.9890 8.4783 | 0.021 | 0.0007 |
| Our DFT code | r2scan+rvv10 | 500 | K9Ag3Se6O18 | 17.961 | 16 | −79773.28648 | 5.2541 8.7533 | 0.010 | 0.0010 |
| Our DFT code | r2scan+rvv10 | 500 | K9Ag3Se6O18 | 17.866 | 16 | −79773.42900 | 5.2759 8.7886 | −0.319 | 0.0017 |
| Our DFT code | r2scan+rvv10 | 500 | K9Ag3Se6O18 | 17.654 | 16 | −79773.46645 | 5.4253 8.9074 | −0.016 | 0.0018 |
| Our DFT code | r2scan+rvv10 | 500 | K9Ag3Se6O18 | 17.647 | 16 | −79773.46640 | 5.4311 8.9066 | 0.004 | 0.0011 |
| Our DFT code | r2scan+rvv10 | 500 | K9Ag3Se6O18 | 17.648 | 16 | −79773.46657 | 5.4303 8.9055 | 0.001 | 0.0007 |
| Our DFT code | r2scan+rvv10 | 500 | K9Ag3Se6O18 | 17.725 | 16 | −79773.61297 | 5.1646 8.5311 | −0.004 | 0.0009 |
| Our DFT code | r2scan+rvv10 | 500 | K9Ag3Se6O18 | 17.888 | 16 | −79773.37588 | 5.0457 8.4864 | 0.006 | 0.0016 |
| Our DFT code | r2scan+rvv10 | 500 | K9Ag3Se6O18 | 17.883 | 16 | −79773.37597 | 5.0546 8.4948 | −0.001 | 0.0014 |
| Our DFT code | r2scan+rvv10 | 500 | K9Ag3Se6O18 | 17.845 | 16 | −79773.44198 | 5.0800 8.5000 | −0.001 | 0.0025 |
| Our DFT code | r2scan+rvv10 | 500 | K9Ag3Se6O18 | 17.921 | 16 | −79773.30563 | 5.0300 8.4946 | 0.001 | 0.0021 |
| Our DFT code | r2scan+rvv10 | 500 | K9Ag3Se6O18 | 17.919 | 16 | −79773.30547 | 5.0336 8.4966 | −0.002 | 0.0009 |
